# Searches of neighbouring compositions: MgHg2B12O21

DFT here is VASP in r²SCAN+rVV10. “The potential” is a learned interatomic potential.

MgHgB4O8, as DFT relaxed it:
P21/c; a 7.339, b 4.238, c 9.985, α 90.0, β 129.5, γ 90.0
Mg 2b 0.500 0.500 0.500
Hg 2a 0.000 0.000 0.000
B 4e 0.852 0.497 0.166
B 4e 0.512 0.453 0.827
O 4e 0.509 0.708 0.313
O 4e 0.729 0.338 0.000
O 4e 0.019 0.751 0.696
O 4e 0.313 0.158 0.322
Mg has 6 O at 2.01–2.21 Å; Hg has 6 O at 2.15–2.58 Å; B has 4 O at 1.44–1.51 Å.

The relaxation of MgHgB4O8 on the coarser k-mesh, printed by the script:
step   energy/eV  volume/Å³  force/(eV/Å)  pressure/GPa  cycles
   1  -322.56771    237.656        0.2464         2.094       8
   2    -322.596    239.608        0.0203        -0.001      11

VASP's OSZICAR for MgHgB4O8, on the final 6×3×3 k-mesh:
       N       E                     dE             d eps       ncg     rms          rms(c)
DAV:   1    -0.322622227029E+03   -0.32262E+03   -0.48523E+00  5896   0.161E+01    0.201E+00
DAV:   2    -0.322597047008E+03    0.25180E-01   -0.21782E-01  7088   0.343E+00    0.125E+00
DAV:   3    -0.322597798612E+03   -0.75160E-03   -0.64434E-02  7104   0.149E+00    0.446E-01
DAV:   4    -0.322597192915E+03    0.60570E-03   -0.79064E-03  7096   0.699E-01    0.246E-01
DAV:   5    -0.322597391330E+03   -0.19841E-03   -0.70925E-04  6856   0.159E-01    0.781E-02
DAV:   6    -0.322597379193E+03    0.12137E-04   -0.13295E-04  7040   0.899E-02    0.320E-02
DAV:   7    -0.322597386063E+03   -0.68701E-05   -0.15456E-05  3904   0.302E-02
   1 F= -.32259739E+03 E0= -.32259739E+03  d E =-.125727E-16

MgHgB8O14, as DFT relaxed it:
C2/m; a 6.651, b 10.902, c 10.470, α 90.0, β 90.1, γ 90.0
Mg 4i 0.227 0.000 0.126
Hg 4i 0.226 0.000 0.623
B 4g 0.500 0.796 0.000
B 8j 0.502 0.792 0.244
B 8j 0.199 0.882 0.881
B 4h 0.500 0.789 0.500
B 8j 0.209 0.879 0.368
O 8j 0.477 0.284 0.121
O 8j 0.680 0.129 0.007
O 8j 0.681 0.137 0.229
O 4i 0.089 0.000 0.878
O 8j 0.326 0.868 0.255
O 8j 0.469 0.285 0.630
O 8j 0.674 0.140 0.520
O 4i 0.112 0.000 0.370
Mg has 5 O at 2.07–2.11 Å; Hg has 5 O at 2.23–2.25 Å; B has 4 O at 1.41–1.59 Å.

The relaxation of MgHgB8O14 on the coarser k-mesh, printed by the script:
step   energy/eV  volume/Å³  force/(eV/Å)  pressure/GPa  cycles
   1  -501.20565     376.04        0.2232         2.188       8
   2  -501.24703    379.552        0.0173         0.012      12

VASP's OSZICAR for MgHgB8O14, on the final 4×4×3 k-mesh:
       N       E                     dE             d eps       ncg     rms          rms(c)
DAV:   1    -0.501291655842E+03   -0.50129E+03   -0.82701E+00  7744   0.174E+01    0.246E+00
DAV:   2    -0.501246952821E+03    0.44703E-01   -0.37725E-01  9344   0.404E+00    0.149E+00
DAV:   3    -0.501248481510E+03   -0.15287E-02   -0.12050E-01  9736   0.171E+00    0.608E-01
DAV:   4    -0.501247096739E+03    0.13848E-02   -0.17143E-02  9760   0.943E-01    0.363E-01
DAV:   5    -0.501247539820E+03   -0.44308E-03   -0.29942E-03  9544   0.227E-01    0.147E-01
DAV:   6    -0.501247264434E+03    0.27539E-03   -0.11261E-03  9776   0.277E-01    0.559E-02
DAV:   7    -0.501247302303E+03   -0.37869E-04   -0.24518E-04  8408   0.623E-02    0.253E-02
DAV:   8    -0.501247297358E+03    0.49445E-05   -0.81678E-06  5096   0.369E-02
   1 F= -.50124730E+03 E0= -.50124730E+03  d E =-.343143E-25

MgHg2B8O15, as DFT relaxed it:
P1; a 6.535, b 6.958, c 7.201, α 108.5, β 103.6, γ 96.3
Mg 0.884 0.550 0.984
Hg 0.393 0.373 0.062
Hg 0.799 0.092 0.248
B 0.045 0.559 0.622
B 0.690 0.140 0.846
B 0.903 0.765 0.410
B 0.444 0.010 0.501
B 0.418 0.526 0.628
B 0.246 0.647 0.351
B 0.708 0.325 0.613
B 0.878 0.851 0.756
O 0.416 0.580 0.463
O 0.308 0.849 0.345
O 0.150 0.498 0.146
O 0.608 0.491 0.731
O 0.825 0.260 0.771
O 0.544 0.163 0.449
O 0.857 0.395 0.514
O 0.811 0.984 0.902
O 0.840 0.772 0.221
O 0.821 0.861 0.563
O 0.997 0.711 0.797
O 0.671 0.281 0.043
O 0.066 0.660 0.463
O 0.482 0.034 0.703
O 0.241 0.500 0.693
Mg has 5 O at 1.99–2.20 Å; Hg has 2 or 5 O at 2.01–2.44 Å; B has 3 or 4 O at 1.34–1.57 Å.

The relaxation of MgHg2B8O15 on the coarser k-mesh, printed by the script:
step   energy/eV  volume/Å³  force/(eV/Å)  pressure/GPa  cycles
   1  -305.36966    297.594        0.3203         1.026       8
   2  -305.35932    291.675        0.2993         2.054      11
   3  -305.40232    296.157        0.1687        -0.168      11
   4  -305.40587    296.318        0.0988         0.058      11
   5  -305.40901    296.368        0.0422         0.015      12
   6   -305.4087    295.105        0.0828        -0.063      12
   7  -305.41055    295.872        0.0249         0.013      12

VASP's OSZICAR for MgHg2B8O15, on the final 4×4×4 k-mesh:
       N       E                     dE             d eps       ncg     rms          rms(c)
DAV:   1    -0.305440610214E+03   -0.30544E+03   -0.45127E+00 10008   0.164E+01    0.221E+00
DAV:   2    -0.305412671504E+03    0.27939E-01   -0.23826E-01 12016   0.385E+00    0.123E+00
DAV:   3    -0.305412729957E+03   -0.58453E-04   -0.60259E-02 12136   0.158E+00    0.468E-01
DAV:   4    -0.305412551406E+03    0.17855E-03   -0.62885E-03 12520   0.697E-01    0.240E-01
DAV:   5    -0.305412728750E+03   -0.17734E-03   -0.90922E-04 11736   0.185E-01    0.455E-02
DAV:   6    -0.305412746794E+03   -0.18044E-04   -0.10744E-04 11848   0.836E-02    0.331E-02
DAV:   7    -0.305412754013E+03   -0.72190E-05   -0.16386E-05  7320   0.285E-02
   1 F= -.30541275E+03 E0= -.30541275E+03  d E =-.414395-111

MgHgB6O11, as DFT relaxed it:
C2; a 7.863, b 7.706, c 7.318, α 90.0, β 121.1, γ 90.0
Mg 2a 0.000 0.482 0.000
Hg 2b 0.000 0.451 0.500
B 4c 0.656 0.480 0.498
B 4c 0.686 0.626 0.069
B 4c 0.945 0.836 0.135
O 4c 0.847 0.479 0.664
O 2a 0.000 0.199 0.000
O 2a 0.000 0.745 0.000
O 4c 0.846 0.721 0.210
O 4c 0.288 0.476 0.011
O 4c 0.624 0.409 0.311
O 2b 0.000 0.059 0.500
Mg has 6 O at 2.03–2.22 Å; Hg has 2 O at 2.10 Å; B has 3 or 4 O at 1.36–1.53 Å.

The relaxation of MgHgB6O11 on the coarser k-mesh, printed by the script:
step   energy/eV  volume/Å³  force/(eV/Å)  pressure/GPa  cycles
   1  -205.65519     189.94        0.3089         0.812       8
   2  -205.63801    186.165         0.324         2.269      11
   3  -205.66678    189.846        0.0258        -0.063      10
   4   -205.6669    189.797        0.0105        -0.015      13

VASP's OSZICAR for MgHgB6O11, on the final 5×5×4 k-mesh:
       N       E                     dE             d eps       ncg     rms          rms(c)
DAV:   1    -0.205689745005E+03   -0.20569E+03   -0.32306E+00  6448   0.163E+01    0.170E+00
DAV:   2    -0.205666264505E+03    0.23481E-01   -0.16557E-01  8200   0.352E+00    0.955E-01
DAV:   3    -0.205666447525E+03   -0.18302E-03   -0.31896E-02  8376   0.125E+00    0.363E-01
DAV:   4    -0.205666777697E+03   -0.33017E-03   -0.33038E-03  8256   0.562E-01    0.149E-01
DAV:   5    -0.205666835259E+03   -0.57562E-04   -0.38016E-04  8024   0.130E-01    0.549E-02
DAV:   6    -0.205666857788E+03   -0.22529E-04   -0.56687E-05  8304   0.600E-02    0.176E-02
DAV:   7    -0.205666860786E+03   -0.29981E-05   -0.41004E-06  4264   0.243E-02
   1 F= -.20566686E+03 E0= -.20566686E+03  d E =-.130282E-31

HgO, as DFT relaxed it:
Pnma; a 6.643, b 5.510, c 3.526, α 90.0, β 90.0, γ 90.0
Hg 4c 0.615 0.750 0.749
O 4c 0.864 0.750 0.085
Hg has 2 O at 2.03–2.04 Å.

The relaxation of HgO on the coarser k-mesh, printed by the script:
step   energy/eV  volume/Å³  force/(eV/Å)  pressure/GPa  cycles
   1  -221.35669    133.957        0.0763        -1.792       9
   2  -221.37649    131.292        0.0732        -1.032      11
   3  -221.39059    128.233        0.0065         0.202      13
   4  -221.39096    128.588        0.0019         0.152      13
   5  -221.39083    129.062        0.0023        -0.042      12

VASP's OSZICAR for HgO, on the final 7×4×4 k-mesh:
       N       E                     dE             d eps       ncg     rms          rms(c)
DAV:   1    -0.221415066684E+03   -0.22142E+03   -0.15884E+00  6824   0.135E+01    0.219E+00
DAV:   2    -0.221392512918E+03    0.22554E-01   -0.14449E-01  8128   0.366E+00    0.125E+00
DAV:   3    -0.221391704587E+03    0.80833E-03   -0.10939E-02  7768   0.140E+00    0.513E-01
DAV:   4    -0.221391571836E+03    0.13275E-03   -0.11739E-03  7304   0.272E-01    0.102E-01
DAV:   5    -0.221391577739E+03   -0.59038E-05   -0.22545E-04  7704   0.161E-01    0.442E-02
DAV:   6    -0.221391578743E+03   -0.10038E-05   -0.20376E-05  5808   0.563E-02
   1 F= -.22139158E+03 E0= -.22139158E+03  d E =-.292904-116

Hg3B2O6, as DFT relaxed it:
R-3c; a 8.980, b 8.980, c 12.574, α 90.0, β 90.0, γ 120.0
Hg 18e 0.025 0.333 0.083
B 12c 0.333 0.667 0.781
O 36f 0.410 0.843 0.552
Hg has 2 O at 2.03 Å; B has 3 O at 1.37 Å.

The relaxation of Hg3B2O6 on the coarser k-mesh, printed by the script:
step   energy/eV  volume/Å³  force/(eV/Å)  pressure/GPa  cycles
   1  -422.30061    306.174        0.0598        -1.472       9
   2   -422.3358    300.803        0.0656        -0.885      11
   3  -422.35924    296.984        0.0429         -0.46      11
   4  -422.37146    293.659        0.0149        -0.095      10
   5  -422.37239    292.736        0.0029        -0.012      11

VASP's OSZICAR for Hg3B2O6, on the final 4×4×4 k-mesh:
       N       E                     dE             d eps       ncg     rms          rms(c)
DAV:   1    -0.422461781307E+03   -0.42246E+03   -0.45256E+00  4428   0.160E+01    0.314E+00
DAV:   2    -0.422370877629E+03    0.90904E-01   -0.34710E-01  5016   0.438E+00    0.144E+00
DAV:   3    -0.422371740471E+03   -0.86284E-03   -0.53120E-02  4984   0.129E+00    0.644E-01
DAV:   4    -0.422372676241E+03   -0.93577E-03   -0.63396E-03  4968   0.608E-01    0.291E-01
DAV:   5    -0.422372402410E+03    0.27383E-03   -0.13146E-03  5144   0.311E-01    0.135E-01
DAV:   6    -0.422372448688E+03   -0.46278E-04   -0.18433E-04  4480   0.674E-02    0.386E-02
DAV:   7    -0.422372447271E+03    0.14168E-05   -0.16599E-05  2736   0.487E-02
   1 F= -.42237245E+03 E0= -.42237245E+03  d E =-.805607E-76

The lowest states of the two searches for MgHg2B10O18, in the potential:
group  atoms  Å³/atom  meV/atom
P1        31    12.28       0.0
P1        31    10.94       1.4
P1        62    11.55       3.6
P1        62    11.42       4.5
P1        31    11.49       5.1
P1        62    12.46       6.2
P1        62    12.30       7.0
P1        62     9.84       7.0
P1        31    10.21       7.0
P1        31    10.78       7.1
P1        62     9.63       7.3
P1        62    11.79       8.4

The lowest of them:
P1; a 5.389, b 8.532, c 9.102, α 107.1, β 96.1, γ 104.1
Mg 0.236 0.057 0.844
Hg 0.528 0.100 0.543
Hg 0.892 0.802 0.448
B 0.474 0.462 0.461
B 0.099 0.477 0.885
B 0.328 0.711 0.579
B 0.870 0.241 0.000
B 0.705 0.998 0.244
B 0.661 0.964 0.783
B 0.289 0.798 0.048
B 0.669 0.301 0.241
B 0.287 0.341 0.661
B 0.074 0.037 0.094
O 0.098 0.648 0.481
O 0.089 0.169 0.035
O 0.963 0.012 0.212
O 0.579 0.431 0.332
O 0.208 0.471 0.750
O 0.326 0.206 0.702
O 0.347 0.336 0.515
O 0.134 0.633 0.991
O 0.873 0.943 0.731
O 0.517 0.629 0.552
O 0.952 0.329 0.891
O 0.725 0.974 0.403
O 0.400 0.866 0.702
O 0.524 0.841 0.136
O 0.801 0.342 0.135
O 0.612 0.149 0.270
O 0.191 0.922 0.009
O 0.638 0.092 0.910
Mg has 6 O at 1.97–2.19 Å; Hg has 2 O at 1.98–2.04 Å; B has 3 or 4 O at 1.31–1.52 Å.

The lowest states of the two searches for MgHgB8O14, in the potential:
group  atoms  Å³/atom  meV/atom
C2/m      48     7.83       0.0
P21/m     48     7.84       1.3
P21/m     48     8.05       2.2
P2/c      48     7.83       3.0
P-1       48     7.83       3.4
C2/m      48     7.85       3.5
C2/m      48     7.85       3.5
P-1       48     7.83       4.9
P21/m     48     7.85       6.2
P-1       48     7.85       8.2
Amm2      24     7.87       8.6
Amm2      24     7.87       8.6

The lowest of them:
C2/m; a 6.629, b 10.877, c 10.431, α 90.0, β 90.1, γ 90.0
Mg 4i 0.228 0.000 0.126
Hg 4i 0.225 0.000 0.623
B 4g 0.500 0.796 0.000
B 8j 0.501 0.792 0.245
B 8j 0.198 0.881 0.881
B 4h 0.500 0.789 0.500
B 8j 0.208 0.879 0.369
O 8j 0.477 0.284 0.121
O 8j 0.680 0.129 0.007
O 8j 0.681 0.137 0.230
O 4i 0.089 0.000 0.878
O 8j 0.325 0.868 0.255
O 8j 0.469 0.285 0.629
O 8j 0.675 0.139 0.519
O 4i 0.110 0.000 0.371
Mg has 5 O at 2.06–2.10 Å; Hg has 5 O at 2.22 Å; B has 4 O at 1.41–1.58 Å.

The lowest states of the two searches for MgHgB6O11, in the potential:
group  atoms  Å³/atom  meV/atom
C2        19    10.00       0.0
P1        19     8.76       6.1
P1        19    10.54       7.2
P1        19     8.68       7.6
P1        19    10.29       8.5
P1        38    10.51      12.3
P1        19     8.95      13.2
P1        38     9.15      13.6
P1        19    11.43      13.8
P1        19     8.83      13.9
P1        19     8.85      14.3
P1        38     8.84      14.7

The lowest of them:
C2; a 7.845, b 7.709, c 7.338, α 90.0, β 121.1, γ 90.0
Mg 2a 0.000 0.483 0.000
Hg 2b 0.000 0.453 0.500
B 4c 0.656 0.478 0.496
B 4c 0.686 0.626 0.068
B 4c 0.944 0.837 0.134
O 4c 0.848 0.478 0.661
O 2a 0.000 0.200 0.000
O 2a 0.000 0.746 0.000
O 4c 0.847 0.721 0.208
O 4c 0.288 0.476 0.011
O 4c 0.624 0.410 0.310
O 2b 0.000 0.056 0.500
Mg has 6 O at 2.02–2.22 Å; Hg has 2 O at 2.08 Å; B has 3 or 4 O at 1.36–1.52 Å.

The lowest states of the two searches for MgHgB10O17, in the potential:
group  atoms  Å³/atom  meV/atom
P1        58    10.44       0.0
P1        58    10.43       4.1
P1        58    10.39       5.8
P1        58    11.02       7.7
P1        58    10.84       7.8
P1        58    10.46       7.8
P1        58    10.51       8.4
P1        58    10.66       8.5
P1        58    11.12       9.6
P1        58    10.80      10.0
P1        58    10.69      10.5
P1        58    10.83      11.3

The lowest of them:
P1; a 7.799, b 8.843, c 9.146, α 97.3, β 96.1, γ 102.3
Mg 0.074 0.838 0.217
Mg 0.515 0.004 0.916
Hg 0.737 0.753 0.409
Hg 0.519 0.353 0.371
B 0.562 0.061 0.657
B 0.941 0.210 0.652
B 0.553 0.547 0.647
B 0.815 0.502 0.105
B 0.139 0.789 0.762
B 0.038 0.125 0.077
B 0.318 0.050 0.144
B 0.128 0.074 0.522
B 0.514 0.024 0.380
B 0.043 0.526 0.328
B 0.453 0.820 0.164
B 0.772 0.952 0.144
B 0.984 0.641 0.926
B 0.305 0.270 0.003
B 0.104 0.329 0.478
B 0.433 0.785 0.683
B 0.173 0.784 0.505
B 0.866 0.368 0.866
B 0.485 0.536 0.131
B 0.461 0.303 0.775
O 0.966 0.322 0.560
O 0.320 0.830 0.796
O 0.589 0.928 0.706
O 0.202 0.217 0.478
O 0.076 0.687 0.362
O 0.386 0.388 0.134
O 0.619 0.563 0.510
O 0.186 0.948 0.466
O 0.143 0.065 0.175
O 0.853 0.905 0.264
O 0.597 0.896 0.083
O 0.402 0.655 0.135
O 0.356 0.338 0.872
O 0.977 0.502 0.837
O 0.151 0.447 0.401
O 0.667 0.563 0.157
O 0.585 0.101 0.520
O 0.003 0.075 0.618
O 0.908 0.445 0.226
O 0.505 0.659 0.731
O 0.454 0.118 0.284
O 0.491 0.151 0.758
O 0.539 0.397 0.680
O 0.764 0.377 0.977
O 0.341 0.754 0.539
O 0.850 0.229 0.769
O 0.112 0.229 0.995
O 0.040 0.779 0.878
O 0.059 0.762 0.619
O 0.516 0.877 0.327
O 0.302 0.883 0.127
O 0.857 0.064 0.066
O 0.935 0.645 0.065
O 0.374 0.127 0.024
Mg has 5 or 6 O at 1.96–2.36 Å; Hg has 3 O at 2.06–2.39 Å; B has 3 or 4 O at 1.32–1.54 Å.

The lowest states of the two searches for MgHg2B8O15, in the potential:
group  atoms  Å³/atom  meV/atom
P1        26    11.45       0.0
P1        26    11.37      10.2
P1        52    11.64      16.4
P1        52    11.78      17.2
P1        26    11.15      17.4
P1        52    11.93      19.8
P1        26    11.83      24.0
P1        26     9.81      24.2
P1        52    11.72      24.4
P1        26    10.37      26.8
P1        26    10.18      27.5
P1        52     9.84      29.1

The lowest of them:
P1; a 6.544, b 6.939, c 7.243, α 108.6, β 103.3, γ 96.0
Mg 0.898 0.566 0.979
Hg 0.394 0.371 0.065
Hg 0.777 0.081 0.244
B 0.044 0.553 0.615
B 0.690 0.137 0.851
B 0.903 0.763 0.407
B 0.444 0.012 0.509
B 0.419 0.529 0.624
B 0.245 0.650 0.350
B 0.709 0.327 0.619
B 0.881 0.853 0.752
O 0.415 0.580 0.458
O 0.302 0.856 0.354
O 0.157 0.509 0.141
O 0.611 0.499 0.728
O 0.820 0.268 0.783
O 0.546 0.164 0.458
O 0.861 0.387 0.518
O 0.816 0.983 0.900
O 0.840 0.773 0.220
O 0.825 0.865 0.560
O 0.000 0.711 0.790
O 0.662 0.263 0.050
O 0.060 0.650 0.454
O 0.484 0.031 0.708
O 0.243 0.498 0.687
Mg has 5 O at 1.98–2.18 Å; Hg has 2 or 5 O at 2.00–2.45 Å; B has 3 or 4 O at 1.35–1.57 Å.

The lowest states of the two searches for MgHgB4O8, in the potential:
group  atoms  Å³/atom  meV/atom
P21/c     28     8.49       0.0
P-1       14    10.27       6.1
Cc        28     9.66       9.1
Cc        28     9.66       9.1
Cc        28     9.70      10.5
Cc        28     9.70      10.5
Cc        28     9.32      12.6
C2/c      28    10.29      13.4
P-1       28     9.14      15.6
P-1       28     8.71      16.7
P2/c      56     8.69      16.7
Imm2      14     8.61      23.5

The lowest of them:
P21/c; a 7.319, b 4.236, c 9.945, α 90.0, β 129.6, γ 90.0
Mg 2b 0.500 0.000 0.000
Hg 2a 0.000 0.500 0.500
B 4e 0.852 0.000 0.666
B 4e 0.513 0.953 0.327
O 4e 0.509 0.208 0.813
O 4e 0.730 0.838 0.500
O 4e 0.016 0.246 0.194
O 4e 0.312 0.659 0.821
Mg has 6 O at 2.01–2.21 Å; Hg has 4 O at 2.12–2.44 Å; B has 4 O at 1.44–1.50 Å.
